# HSE06 under pressure for F1-1: Cs8Na8LiGaCuAgCl20

Its self-consistent runs, the preliminary ones and those for corrections included. Energies and band edges depend on the cutoff and k-points, and different programs and functionals share no zero. A gap that is reported also takes in k-points off these meshes
| Program | Functional | Cutoff (eV) | Cell | Å³/atom | k-points | Energy (eV) | Band edges on its mesh (eV) | Pressure (GPa) | Largest force (eV/Å) |
| --- | --- | --- | --- | --- | --- | --- | --- | --- | --- |
| Our DFT code | r2scan+rvv10 | 500 | Cs8Na8Li1Ag1Cu1Ga1Cl20 | 28.970 | 23 | −97336.18533 | 3.5745 6.6713 | 0.058 | 0.0008 |
| Our DFT code | r2scan+rvv10 | 500 | Cs8Na8Li1Ag1Cu1Ga1Cl20 | 29.261 | 23 | −97336.18004 | 3.4934 6.5870 | −0.114 | 0.0006 |
| Our DFT code | r2scan+rvv10 | 500 | Cs8Na8Li1Ag1Cu1Ga1Cl20 | 29.261 | 23 | −97336.17927 | 3.4810 6.5633 | −0.134 | 0.0015 |
| Our DFT code | r2scan+rvv10 | 500 | Cs8Na8Li1Ag1Cu1Ga1Cl20 | 29.261 | 23 | −97336.17783 | 3.5106 6.5912 | −0.115 | 0.0025 |
| Our DFT code | r2scan+rvv10 | 500 | Cs8Na8Li1Ag1Cu1Ga1Cl20 | 28.970 | 23 | −97336.17982 | 3.5677 6.6586 | 0.069 | 0.0014 |
| Our DFT code | r2scan+rvv10 | 500 | Cs8Na8Li1Ag1Cu1Ga1Cl20 | 28.970 | 23 | −97336.18127 | 3.5895 6.6748 | 0.055 | 0.0011 |
| Our DFT code | r2scan+rvv10 | 500 | Cs8Na8Li1Ag1Cu1Ga1Cl20 | 28.970 | 23 | −97336.17912 | 3.5698 6.6477 | 0.064 | 0.0019 |
| Our DFT code | r2scan+rvv10 | 500 | Cs8Na8Li1Ag1Cu1Ga1Cl20 | 28.396 | 23 | −97336.15022 | 3.7349 6.8560 | 0.442 | 0.0015 |
| Our DFT code | r2scan+rvv10 | 500 | Cs8Na8Li1Ag1Cu1Ga1Cl20 | 29.555 | 23 | −97336.16774 | 3.4191 6.4929 | −0.288 | 0.0019 |
| Our DFT code | r2scan+rvv10 | 500 | Cs8Na8Li1Ag1Cu1Ga1Cl20 | 28.396 | 23 | −97336.15024 | 3.7354 6.8564 | 0.443 | 0.0016 |
| Our DFT code | r2scan+rvv10 | 500 | Cs8Na8Li1Ag1Cu1Ga1Cl20 | 29.555 | 23 | −97336.16774 | 3.4186 6.4925 | −0.288 | 0.0019 |
| Our DFT code | hse06 | 500 | Cs8Na8Li1Ag1Cu1Ga1Cl20 | 28.970 | 4 | −97177.21107 | 2.6015 6.9783 |  |  |
| Our DFT code | r2scan+rvv10 | 500 | Cs8Na8Li1Ag1Cu1Ga1Cl20 | 28.396 | 7 | −97336.15022 | 3.7350 6.8804 |  |  |
| Our DFT code | r2scan+rvv10 | 500 | Cs8Na8Li1Ag1Cu1Ga1Cl20 | 28.970 | 7 | −97336.18532 | 3.5741 6.6877 |  |  |
| Our DFT code | r2scan+rvv10 | 500 | Cs8Na8Li1Ag1Cu1Ga1Cl20 | 29.555 | 7 | −97336.16773 | 3.4182 6.5094 |  |  |
| Our DFT code | hse06 | 500 | Cs8Na8Li1Ag1Cu1Ga1Cl20 | 28.396 | 4 | −97177.01405 | 2.7731 7.1942 |  |  |
| Our DFT code | hse06 | 500 | Cs8Na8Li1Ag1Cu1Ga1Cl20 | 28.970 | 4 | −97177.21555 | 2.6181 7.0083 |  |  |
| Our DFT code | hse06 | 500 | Cs8Na8Li1Ag1Cu1Ga1Cl20 | 29.555 | 4 | −97177.36500 | 2.4667 6.8287 |  |  |
